# The study of a defect in HSE06 for F1-1: Mg5Zn8Sn5O4F28

Its self-consistent runs, the preliminary ones and those for corrections included. Energies and band edges depend on the cutoff and k-points, and different programs and functionals share no zero. A gap that is reported also takes in k-points off these meshes
| Program | Functional | Cutoff (eV) | Cell | Å³/atom | k-points | Energy (eV) | Band edges on its mesh (eV) | Pressure (GPa) | Largest force (eV/Å) |
| --- | --- | --- | --- | --- | --- | --- | --- | --- | --- |
| Our DFT code | r2scan+rvv10 | 500 | Mg5Zn8Sn5O4F28 | 12.729 | 12 | −91390.11105 | 5.9518 9.1287 | −0.082 | 0.0971 |
| Our DFT code | r2scan+rvv10 | 500 | Mg5Zn8Sn5O4F28 | 12.740 | 12 | −91390.11860 | 5.9579 9.1394 | 0.000 | 0.0046 |
| Our DFT code | r2scan+rvv10 | 500 | Mg5Zn8Sn5O4F28 | 12.740 | 37 | −91390.11863 | 5.9555 9.1800 | 0.001 | 0.0046 |
| Our DFT code | r2scan (the frozen core as stored) | 500 | Mg5Zn8Sn5O4F28 | 12.740 | 12 | −91421.50005 | 5.9793 9.2031 | 1.157 | 0.0150 |
| Our DFT code | r2scan (the frozen core as stored) | 500 | Mg5Zn8Sn5O4F28 | 12.740 | 37 | −91421.50008 | 5.9770 9.2431 | 1.157 | 0.0150 |
| Our DFT code | r2scan (the frozen core as stored) | 500 | Mg5Zn8Sn5O4F28 | 12.740 | 37 | −91421.50008 | 5.9770 9.2431 |  |  |
| Our DFT code | hse06 (the frozen core as stored) | 500 | Mg5Zn8Sn5O4F28 | 12.740 | 6 | −91248.47386 | 5.5936 9.5102 |  |  |
| Our DFT code | r2scan (the frozen core as stored) | 500 | Mg5Zn8Sn5O4F28 | 12.740 | 23 | −91421.50008 | 5.9755 9.2667 | 1.157 | 0.0150 |
| VASP | r2scan | 420 | Mg5Zn8Sn5O4F28 | 12.740 | 23 | −461.93216 |  | −3.531 | 0.1855 |
| VASP | r2scan+rvv10 | 420 | Mg5Zn8Sn5O4F28 | 12.740 | 23 | −448.90199 |  | −4.658 | 0.2042 |
| Our DFT code | r2scan | 500 | Mg5Zn8Sn5O4F28 | 12.740 | 12 | −91421.50224 | 5.9811 9.2039 | 1.165 | 0.0169 |
| Our DFT code | r2scan | 500 | Mg5Zn8Sn5O4F28 | 12.740 | 37 | −91421.50228 | 5.9788 9.2438 | 1.165 | 0.0169 |
| Our DFT code | r2scan | 500 | Mg5Zn8Sn5O4F28 | 12.740 | 12 | −91421.50224 | 5.9811 9.2039 |  |  |

Its other runs
| Program | Run | Functional | Cutoff or basis | Atoms | k-mesh | Charge | Energy (eV) | Levels round the gap (eV) |
| --- | --- | --- | --- | --- | --- | --- | --- | --- |
| VASP | supercell | pbesol | 420 eV | 100 | one point |  | −484.39668 | 1.663 1.688 4.607 4.677 |
| VASP | supercell | pbesol | 420 eV | 101 | one point | -1 | −486.54871 | 1.691 1.803 4.644 4.737 |
| VASP | supercell | pbesol | 420 eV | 101 | one point | -1 | −486.43931 | 1.696 1.809 4.623 4.728 |
| VASP | supercell | pbesol | 420 eV | 101 | one point | +1 | −491.27440 | 1.123 1.706 3.816 4.610 |
| VASP | supercell | pbesol | 420 eV | 101 | one point | +1 | −491.00131 | 1.320 1.604 4.053 4.741 |
| VASP | supercell | pbesol | 420 eV | 101 | one point | +1 | −490.60291 | 1.325 1.810 3.365 4.606 |
| VASP | supercell | pbesol | 420 eV | 101 | one point | +1 | −491.27862 | 1.159 1.641 3.779 4.564 |
| VASP | supercell | pbesol | 420 eV | 101 | one point | +1 | −490.37968 | 1.137 1.637 3.531 4.674 |
| VASP | supercell | pbesol | 420 eV | 101 | one point |  | −488.46510 | 1.644 1.750 4.662 4.745; 1.253 1.749 2.162 4.677 |
| VASP | supercell | pbesol | 420 eV | 101 | one point |  | −488.46378 | 1.662 1.757 4.656 4.745; 1.243 1.757 2.177 4.671 |
| VASP | supercell | r2scan+rvv10 | 420 eV | 100 | one point |  | −897.79042 | 2.020 2.046 5.310 5.524 |
| VASP | supercell | r2scan+rvv10 | 420 eV | 101 | one point | -1 | −900.66475 | 2.057 2.120 5.353 5.599 |
| VASP | supercell | r2scan+rvv10 | 420 eV | 101 | one point | +1 | −906.34603 | 1.468 1.960 4.622 5.276 |
| VASP | supercell | r2scan+rvv10 | 420 eV | 101 | one point |  | −903.04582 | 1.780 2.108 5.369 5.593; 1.465 2.109 2.833 5.387 |
